# Excerpts of the DFT runs: Sr3Y13Al4

Calculated with VASP (r²SCAN+rVV10).

Sr3Y13Al4 is treated as an alloy, with no charges.

VASP, the last line of OSZICAR for every state that had DFT:
polymorph F1, state F1-1, 20 atoms: 1 F= -.34898749E+03 E0= -.34893328E+03  d E =-.108413E+00
    E0 / atoms = -348.93328 / 20 = -17.44666 eV
polymorph F1, state F1-6, 60 atoms: 1 F= -.10467501E+04 E0= -.10466006E+04  d E =-.299112E+00
    E0 / atoms = -1046.60060 / 60 = -17.44334 eV
polymorph F2, state F2-1, 20 atoms: 1 F= -.34890813E+03 E0= -.34885136E+03  d E =-.113531E+00
    E0 / atoms = -348.85136 / 20 = -17.44257 eV
polymorph F3, state F3-1, 20 atoms: 1 F= -.34888934E+03 E0= -.34883105E+03  d E =-.116590E+00
    E0 / atoms = -348.83105 / 20 = -17.44155 eV
polymorph F2, state F2-3, 60 atoms: 1 F= -.10465731E+04 E0= -.10464093E+04  d E =-.327675E+00
    E0 / atoms = -1046.40930 / 60 = -17.44016 eV
polymorph F3, state F3-3, 60 atoms: 1 F= -.10464889E+04 E0= -.10463211E+04  d E =-.335445E+00
    E0 / atoms = -1046.32110 / 60 = -17.43868 eV
polymorph F3, state F3-6, 60 atoms: 1 F= -.10464384E+04 E0= -.10462689E+04  d E =-.339001E+00
    E0 / atoms = -1046.26890 / 60 = -17.43782 eV
polymorph S6, state S6, 40 atoms: 1 F= -.69761915E+03 E0= -.69750575E+03  d E =-.226792E+00
    E0 / atoms = -697.50575 / 40 = -17.43764 eV
polymorph F1, state F1-23, 60 atoms: 1 F= -.10463798E+04 E0= -.10462223E+04  d E =-.314898E+00
    E0 / atoms = -1046.22230 / 60 = -17.43704 eV
polymorph S10, state S10, 60 atoms: 1 F= -.10463724E+04 E0= -.10461991E+04  d E =-.346539E+00
    E0 / atoms = -1046.19910 / 60 = -17.43665 eV
polymorph F2, state F2-6, 60 atoms: 1 F= -.10462031E+04 E0= -.10460369E+04  d E =-.332372E+00
    E0 / atoms = -1046.03690 / 60 = -17.43395 eV
polymorph S14, state S14, 20 atoms: 1 F= -.34873230E+03 E0= -.34867385E+03  d E =-.116882E+00
    E0 / atoms = -348.67385 / 20 = -17.43369 eV
polymorph F1, state F1-90, 60 atoms: 1 F= -.10460810E+04 E0= -.10459244E+04  d E =-.313230E+00
    E0 / atoms = -1045.92440 / 60 = -17.43207 eV
polymorph F3, state F3-29, 60 atoms: 1 F= -.10460225E+04 E0= -.10458553E+04  d E =-.334385E+00
    E0 / atoms = -1045.85530 / 60 = -17.43092 eV
polymorph S11, state S11, 40 atoms: 1 F= -.69735744E+03 E0= -.69722175E+03  d E =-.271382E+00
    E0 / atoms = -697.22175 / 40 = -17.43054 eV
polymorph F1, state F1-SQS, 60 atoms: 1 F= -.10419519E+04 E0= -.10417852E+04  d E =-.333558E+00
    E0 / atoms = -1041.78520 / 60 = -17.36309 eV
The same for the competing phases that are in no reaction up to 1200 K:
Al3Y5, 16 atoms: 1 F= -.24669123E+03 E0= -.24665721E+03  d E =-.680409E-01
    E0 / atoms = -246.65721 / 16 = -15.41608 eV

VASP's OSZICAR for state F1-1:
       N       E                     dE             d eps       ncg     rms          rms(c)
DAV:   1    -0.348987499510E+03   -0.34899E+03   -0.19115E-04 12760   0.572E-02    0.585E-02
DAV:   2    -0.348987758709E+03   -0.25920E-03   -0.17311E-03 12744   0.779E-02    0.192E-01
DAV:   3    -0.348987601117E+03    0.15759E-03   -0.33908E-03 17320   0.881E-02    0.121E-01
DAV:   4    -0.348987479968E+03    0.12115E-03   -0.46685E-04 15384   0.358E-02    0.243E-02
DAV:   5    -0.348987486484E+03   -0.65158E-05   -0.19136E-05 12128   0.114E-02    0.260E-02
DAV:   6    -0.348987486476E+03    0.74251E-08   -0.13936E-06  8768   0.356E-03
   1 F= -.34898749E+03 E0= -.34893328E+03  d E =-.108413E+00

VASP's OUTCAR for state F1-1, positions and forces, with the atoms in the order Al Al Al Al Sr Sr Sr Y Y Y Y Y Y Y Y Y Y Y Y Y:
 POSITION                                       TOTAL-FORCE (eV/Angst)
 -----------------------------------------------------------------------------------
     -3.76804     -1.91189    -10.89263        -0.001894      0.000000      0.000309
      0.25889     -0.00000    -15.61199         0.001894     -0.000000     -0.000309
     -1.97055      0.00000    -20.29711        -0.004170     -0.000000      0.020200
     -1.53861     -1.91189     -6.20751         0.004170      0.000000     -0.020200
     -0.22562      0.00000    -24.52648         0.006210      0.000000     -0.013104
      0.00000     -1.91189      0.00000        -0.000000     -0.000000      0.000000
     -3.28354     -1.91189     -1.97815        -0.006210     -0.000000      0.013104
      0.28959     -1.91189     -9.86928        -0.056310      0.000000      0.020974
      1.37737     -1.91189    -13.25714        -0.000000     -0.000000      0.000000
     -1.56123      0.00000    -11.90391         0.029477      0.000000     -0.026479
     -1.94792     -1.91189    -14.60072        -0.029477     -0.000000      0.026479
     -0.85916     -1.91189    -17.97169        -0.037418      0.000000     -0.022231
     -3.79875     -0.00000    -16.63535         0.056310     -0.000000     -0.020974
     -4.21959     -1.91189    -19.34231        -0.005607     -0.000000      0.025605
     -3.09953     -1.91189    -22.58981        -0.018059      0.000000     -0.041786
      0.22331     -1.91189    -21.38779         0.024833     -0.000000     -0.006463
     -0.40963      0.00000     -3.91482         0.018059     -0.000000      0.041786
     -3.73247     -0.00000     -5.11683        -0.024833      0.000000      0.006463
      0.71043      0.00000     -7.16232         0.005607      0.000000     -0.025605
     -2.64999     -0.00000     -8.53294         0.037418     -0.000000      0.022231
 -----------------------------------------------------------------------------------
    total drift:                               -0.000000     -0.000000      0.000000
